# Powder patterns and thermal motion: Na4SrTe2F2, polymorph S134

DFT here is VASP in r²SCAN+rVV10.

The nominal charges in Na4SrTe2F2 are Na +1, Sr +2, Te -2 and F -1.

Conventional cell of polymorph S134 at 300 K, from DFT's static cell and the learned potential's expansion by zero-point and thermal motion together
| Space group | a (Å) | b | c | α (°) | β | γ |
| --- | --- | --- | --- | --- | --- | --- |
| C2/m | 9.294 | 9.364 | 10.361 | 90.0 | 90.9 | 90.0 |

Its highest X-ray peaks from 2θ = 3.1° to 70°, simulated for a wavelength of 1.5406 Å and lines 0.12° wide, each given by the reflection that adds the most at its top, and how far the learned potential's own cell would shift that
| h k l | d (Å) | 2θ (°) | Peak's height (highest = 100) | Shift in 2θ (°) |
| --- | --- | --- | --- | --- |
| 0 0 2 | 5.180 | 17.11 | 60 | −0.09 |
| 2 2 0 | 3.298 | 27.01 | 100 | 0.03 |
| 2 2 −2 | 2.796 | 31.99 | 66 | 0.05 |
| 2 2 2 | 2.768 | 32.31 | 59 | −0.10 |
| 0 0 4 | 2.590 | 34.61 | 28 | −0.20 |
| 4 0 0 | 2.323 | 38.73 | 28 | 0.05 |

Mean square displacements in S134 at 300 K, in the learned potential (Å²)
| F | Na | Sr | Te |
| --- | --- | --- | --- |
| 0.0170 | 0.0218 | 0.0115 | 0.0134 |

Limits and warnings
Texture, absorption, anomalous scattering and diffuse scattering are left out.
In S134 54% of the rms force at 600 K isn't harmonic, so its values at that temperature and above are rough.
No separate long-range electric term is added to the phonons, so the splitting of longitudinal from transverse optical modes is missing at Γ and rough near it.
